# The study of a defect in HSE06 for F1-1: Na2Li3In2Cu3Ag2Sn4S2O12

Its self-consistent runs, the preliminary ones and those for corrections included. Energies and band edges depend on the cutoff and k-points, and different programs and functionals share no zero. A gap that is reported also takes in k-points off these meshes
| Program | Functional | Cutoff (eV) | Cell | Å³/atom | k-points | Energy (eV) | Band edges on its mesh (eV) | Pressure (GPa) | Largest force (eV/Å) |
| --- | --- | --- | --- | --- | --- | --- | --- | --- | --- |
| Our DFT code | r2scan+rvv10 | 500 | Na2Li3Ag2Cu3In2Sn4O12S2 | 14.093 | 16 | −82693.79760 | 9.1447 9.9539 | −0.175 | 0.0689 |
| Our DFT code | r2scan+rvv10 | 500 | Na2Li3Ag2Cu3In2Sn4O12S2 | 14.077 | 26 | −82693.80006 | 9.1704 9.8615 | 0.001 | 0.0027 |
| Our DFT code | r2scan+rvv10 | 500 | Na2Li3Ag2Cu3In2Sn4O12S2 | 14.077 | 52 | −82693.79966 | 9.1705 9.8615 | 0.001 | 0.0032 |
| Our DFT code | r2scan+rvv10 | 500 | Na2Li3Ag2Cu3In2Sn4O12S2 | 14.077 | 50 | −82693.80015 | 9.1703 9.9007 | 0.001 | 0.0027 |
| Our DFT code | r2scan (the frozen core as stored) | 500 | Na2Li3Ag2Cu3In2Sn4O12S2 | 14.077 | 16 | −82717.36421 | 9.2080 10.0086 | 1.148 | 0.0309 |
| Our DFT code | r2scan (the frozen core as stored) | 500 | Na2Li3Ag2Cu3In2Sn4O12S2 | 14.077 | 50 | −82717.36318 | 9.2081 9.9468 | 1.148 | 0.0310 |
| Our DFT code | r2scan (the frozen core as stored) | 500 | Na2Li3Ag2Cu3In2Sn4O12S2 | 14.077 | 50 | −82717.36318 | 9.2081 9.9468 |  |  |
| Our DFT code | hse06 (the frozen core as stored) | 500 | Na2Li3Ag2Cu3In2Sn4O12S2 | 14.077 | 12 | −82583.73614 | 8.9211 10.0580 |  |  |
| Our DFT code | hse06 (U for its start only, the frozen core as stored) | 500 | Na2Li3Ag2Cu3In2Sn4O12S2 | 14.077 | 12 | −82583.73614 | 8.9211 10.0580 |  |  |
| Our DFT code | r2scan (the frozen core as stored) | 500 | Na2Li3Ag2Cu3In2Sn4O12S2 | 14.077 | 26 | −82717.36310 | 9.2081 9.9063 | 1.148 | 0.0310 |
| VASP | r2scan | 420 | Na2Li3Ag2Cu3In2Sn4O12S2 | 14.077 | 26 | −363.06426 |  | 0.072 | 0.1101 |
| VASP | r2scan+rvv10 | 420 | Na2Li3Ag2Cu3In2Sn4O12S2 | 14.077 | 26 | −356.23466 |  | −0.967 | 0.1008 |
| Our DFT code | r2scan | 500 | Na2Li3Ag2Cu3In2Sn4O12S2 | 14.077 | 16 | −82717.41381 | 9.2081 10.0096 | 1.135 | 0.0289 |
| Our DFT code | r2scan | 500 | Na2Li3Ag2Cu3In2Sn4O12S2 | 14.077 | 50 | −82717.41279 | 9.2082 9.9479 | 1.135 | 0.0284 |
| Our DFT code | r2scan | 500 | Na2Li3Ag2Cu3In2Sn4O12S2 | 14.077 | 28 | −82717.41275 | 9.2082 9.9479 |  |  |
| Our DFT code | r2scan | 500 | Na2Li3Ag2Cu3In2Sn4O12S2 | 14.077 | 50 | −82717.41279 | 9.2082 9.9479 |  |  |

Its other runs
| Program | Run | Functional | Cutoff or basis | Atoms | k-mesh | Charge | Energy (eV) | Levels round the gap (eV) |
| --- | --- | --- | --- | --- | --- | --- | --- | --- |
| VASP | supercell | pbesol | 420 eV | 60 | one point |  | −322.08410 | 4.427 4.516 5.581 5.896 |
| VASP | supercell | pbesol | 420 eV | 61 | one point | +1 | −330.04820 | 4.492 4.556 5.524 5.863 |
| VASP | supercell | pbesol | 420 eV | 61 | one point | +1 | −330.39979 | 4.377 4.581 5.563 5.854 |
| VASP | supercell | pbesol | 420 eV | 61 | one point | +1 | −329.26424 | 4.415 4.561 5.563 5.821 |
| VASP | supercell | pbesol | 420 eV | 61 | one point | +1 | −330.04686 | 4.493 4.555 5.526 5.861 |
| VASP | supercell | pbesol | 420 eV | 61 | one point | -1 | −319.38848 | 4.391 4.795 5.724 5.825 |
| VASP | supercell | pbesol | 420 eV | 61 | one point | -1 | −319.87591 | 4.392 5.043 5.614 5.864 |
| VASP | supercell | pbesol | 420 eV | 61 | one point | -1 | −319.40280 | 4.483 5.045 5.555 5.870 |
| VASP | supercell | pbesol | 420 eV | 61 | one point | -1 | −319.40288 | 4.505 5.033 5.559 5.855 |
| VASP | supercell | pbesol | 420 eV | 61 | one point |  | −324.90557 | 4.531 5.430 5.745 5.871; 4.356 4.551 5.513 5.802 |
| VASP | supercell | pbesol | 420 eV | 61 | one point |  | −324.94393 | 4.320 4.957 5.646 5.894; 4.292 4.371 5.082 5.662 |
| VASP | supercell | r2scan+rvv10 | 420 eV | 60 | one point |  | −712.36703 | 5.272 5.452 6.812 7.065 |
| VASP | supercell | r2scan+rvv10 | 420 eV | 61 | one point | +1 | −721.60794 | 5.241 5.499 6.779 7.011 |
| VASP | supercell | r2scan+rvv10 | 420 eV | 61 | one point | -1 | −709.33679 | 5.298 5.989 6.857 7.076 |
| VASP | supercell | r2scan+rvv10 | 420 eV | 61 | one point |  | −715.37384 | 5.169 5.861 6.885 7.091; 5.228 5.258 6.089 6.906 |
| VASP | supercell distorted for a carrier | pbesol | 420 eV | 61 | one point | +1 | −330.10507 | 4.322 4.523 5.267 5.597 |
| VASP | supercell distorted for a carrier | pbesol | 420 eV | 61 | one point | +1 | −330.18297 | 4.348 4.536 5.300 5.653 |
| VASP | supercell distorted for a carrier | pbesol | 420 eV | 61 | one point | +1 | −330.20749 | 4.331 4.538 5.327 5.648 |
| VASP | supercell | pbesol | 420 eV | 60 | one point |  | −322.08354 | 4.425 4.513 5.580 5.895 |
| VASP | supercell | hse06 | 420 eV | 61 | one point | +1 | −375.36017 | 4.787 5.145 6.992 7.234 |
| VASP | supercell | hse06 | 420 eV | 60 | one point |  | −365.61164 | 4.810 5.101 7.017 7.288 |
| VASP | supercell | hse06 | 420 eV | 61 | one point |  | −368.81551 | 4.692 5.474 7.112 7.319; 4.703 4.826 6.149 7.139 |
| VASP | supercell | hse06 | 420 eV | 61 | one point | -1 | −362.93889 | 4.784 5.590 7.084 7.309 |
